# A shear to the peak of the stress for S32: TlAgAs3AuO9

Its self-consistent runs, the preliminary ones and those for corrections included. Energies and band edges depend on the cutoff and k-points, and different programs and functionals share no zero. A gap that is reported also takes in k-points off these meshes
| Program | Functional | Cutoff (eV) | Cell | Å³/atom | k-points | Energy (eV) | Band edges on its mesh (eV) | Pressure (GPa) | Largest force (eV/Å) |
| --- | --- | --- | --- | --- | --- | --- | --- | --- | --- |
| Our DFT code | r2scan+rvv10 | 500 | Tl2Ag2Au2As6O18 | 12.899 | 12 | −103830.01640 | 9.5404 11.2001 | 0.000 | 0.0096 |
| Our DFT code | r2scan+rvv10 | 500 | Tl2Ag2Au2As6O18 | 12.899 | 37 | −103830.01717 | 9.5340 11.2001 | 0.000 | 0.0090 |
| Our DFT code | r2scan+rvv10 | 500 | Tl2Ag2Au2As6O18 | 12.899 | 17 | −103830.01405 | 9.4717 11.2082 | −0.035 | 0.0012 |
| Our DFT code | r2scan+rvv10 | 500 | Tl2Ag2Au2As6O18 | 13.028 | 17 | −103829.98904 | 9.3051 11.0289 | −1.118 | 0.0011 |
| Our DFT code | r2scan+rvv10 | 500 | Tl2Ag2Au2As6O18 | 13.028 | 17 | −103829.98750 | 9.3135 11.0234 | −1.120 | 0.0016 |
| Our DFT code | r2scan+rvv10 | 500 | Tl2Ag2Au2As6O18 | 13.028 | 17 | −103829.98011 | 9.2242 10.9582 | −1.080 | 0.0014 |
| Our DFT code | r2scan+rvv10 | 500 | Tl2Ag2Au2As6O18 | 12.894 | 17 | −103830.01411 | 9.4801 11.2170 | 0.001 | 0.0005 |
| Our DFT code | r2scan+rvv10 | 500 | Tl2Ag2Au2As6O18 | 12.881 | 17 | −103829.97105 | 9.4815 11.2610 | −0.015 | 0.0005 |
| Our DFT code | r2scan+rvv10 | 500 | Tl2Ag2Au2As6O18 | 12.879 | 17 | −103829.97105 | 9.4844 11.2634 | 0.002 | 0.0004 |
| Our DFT code | r2scan+rvv10 | 500 | Tl2Ag2Au2As6O18 | 12.859 | 17 | −103829.83697 | 9.4739 11.3017 | −0.100 | 0.0005 |
| Our DFT code | r2scan+rvv10 | 500 | Tl2Ag2Au2As6O18 | 12.847 | 17 | −103829.83730 | 9.4986 11.3265 | 0.005 | 0.0014 |
| Our DFT code | r2scan+rvv10 | 500 | Tl2Ag2Au2As6O18 | 12.815 | 17 | −103829.61664 | 9.4957 11.3552 | −0.087 | 0.0019 |
| Our DFT code | r2scan+rvv10 | 500 | Tl2Ag2Au2As6O18 | 12.805 | 17 | −103829.61697 | 9.5164 11.3763 | −0.000 | 0.0010 |
| Our DFT code | r2scan+rvv10 | 500 | Tl2Ag2Au2As6O18 | 12.763 | 17 | −103829.30360 | 9.5318 11.3841 | −0.050 | 0.0014 |
| Our DFT code | r2scan+rvv10 | 500 | Tl2Ag2Au2As6O18 | 12.757 | 17 | −103829.30387 | 9.5438 11.3967 | 0.001 | 0.0007 |
| Our DFT code | r2scan+rvv10 | 500 | Tl2Ag2Au2As6O18 | 12.709 | 17 | −103828.88563 | 9.5785 11.3682 | 0.039 | 0.0091 |
| Our DFT code | r2scan+rvv10 | 500 | Tl2Ag2Au2As6O18 | 12.713 | 17 | −103828.88546 | 9.5691 11.3577 | 0.003 | 0.0072 |
| Our DFT code | r2scan+rvv10 | 500 | Tl2Ag2Au2As6O18 | 12.669 | 17 | −103828.35255 | 9.6353 11.2452 | 0.127 | 0.0078 |
| Our DFT code | r2scan+rvv10 | 500 | Tl2Ag2Au2As6O18 | 12.687 | 17 | −103828.34947 | 9.5988 11.2009 | −0.028 | 0.0029 |
| Our DFT code | r2scan+rvv10 | 500 | Tl2Ag2Au2As6O18 | 12.661 | 17 | −103827.73538 | 9.6428 10.8840 | 0.189 | 0.0042 |
| Our DFT code | r2scan+rvv10 | 500 | Tl2Ag2Au2As6O18 | 12.682 | 17 | −103827.73094 | 9.5923 10.8175 | 0.002 | 0.0062 |
| Our DFT code | r2scan+rvv10 | 500 | Tl2Ag2Au2As6O18 | 12.678 | 17 | −103828.78348 | 9.5350 11.4414 | 1.496 | 0.0071 |
| Our DFT code | r2scan+rvv10 | 500 | Tl2Ag2Au2As6O18 | 12.843 | 17 | −103828.84516 | 9.2141 11.1357 | 0.144 | 0.0039 |
| Our DFT code | r2scan+rvv10 | 500 | Tl2Ag2Au2As6O18 | 12.859 | 17 | −103828.84202 | 9.1947 11.1128 | 0.001 | 0.0026 |
| Our DFT code | r2scan+rvv10 | 500 | Tl2Ag2Au2As6O18 | 12.680 | 17 | −103827.45239 | 9.5636 10.5894 | 0.190 | 0.0049 |
| Our DFT code | r2scan+rvv10 | 500 | Tl2Ag2Au2As6O18 | 12.700 | 17 | −103827.45406 | 9.5221 10.5443 | 0.010 | 0.0033 |
| Our DFT code | r2scan+rvv10 | 500 | Tl2Ag2Au2As6O18 | 12.685 | 17 | −103828.04261 | 9.5978 11.0288 | −0.049 | 0.0086 |
| Our DFT code | r2scan+rvv10 | 500 | Tl2Ag2Au2As6O18 | 12.679 | 17 | −103828.04376 | 9.6094 11.0433 | −0.008 | 0.0087 |
| Our DFT code | r2scan+rvv10 | 500 | Tl2Ag2Au2As6O18 | 12.681 | 17 | −103827.58391 | 9.5822 10.6985 | 0.077 | 0.0017 |
| Our DFT code | r2scan+rvv10 | 500 | Tl2Ag2Au2As6O18 | 12.689 | 17 | −103827.58377 | 9.5644 10.6783 | 0.006 | 0.0036 |
